# The study of self-trapping for F1-1: Cs3K4Hg9Au2Cl27

Its other runs
| Program | Run | Functional | Cutoff or basis | Atoms | k-mesh | Energy (eV) | Levels round the gap (eV) |
| --- | --- | --- | --- | --- | --- | --- | --- |
| VASP | supercell | pbesol | 300 eV | 90 | one point | −237.93637 | −0.457 −0.452 1.980 2.299 |
| VASP | supercell | r2scan+rvv10 | 330 eV | 90 | one point | −1700.21687 | −0.777 −0.767 2.039 2.325 |
| VASP | neutral supercell distorted for a carrier | pbesol | 300 eV | 90 | one point | −237.15942 | −0.281 0.713 1.977 2.218 |
| VASP | neutral supercell distorted for a carrier | pbesol | 300 eV | 90 | one point | −237.43290 | 0.405 0.491 1.943 2.238 |
| VASP | neutral supercell distorted for a carrier | pbesol | 300 eV | 90 | one point | −237.57149 | −0.200 0.111 1.952 2.252 |
| VASP | neutral supercell distorted for a carrier | pbesol | 300 eV | 90 | one point | −237.43840 | 0.336 0.415 1.946 2.228 |
| VASP | neutral supercell distorted for a carrier | pbesol | 300 eV | 90 | one point | −237.39483 | 0.427 0.528 1.942 2.240 |
| VASP | neutral supercell distorted for a carrier | pbesol | 300 eV | 90 | one point | −237.52923 | −0.191 0.163 1.954 2.252 |
| VASP | neutral supercell distorted for a carrier | r2scan+rvv10 | 330 eV | 90 | one point | −1699.70039 | 0.062 0.150 2.003 2.273 |
| VASP | neutral supercell distorted for a carrier | r2scan+rvv10 | 330 eV | 90 | one point | −1699.42124 | −0.625 0.416 2.044 2.273 |
| VASP | supercell | pbesol | 300 eV | 90 | one point | −237.93285 | −0.463 −0.456 1.980 2.293 |
| VASP | supercell | pbesol | 300 eV | 90 | one point | −237.92910 | −0.462 −0.455 1.979 2.296 |
| VASP | neutral supercell distorted for a carrier | r2scan+rvv10 | 330 eV | 90 | one point | −1699.70067 | 0.003 0.089 2.017 2.261 |
| VASP | supercell | pbesol | 300 eV | 90 | one point | −237.93376 | −0.460 −0.453 1.979 2.295 |
